# A search for the first reaction for S1: CsZnCuF4

Its self-consistent runs, the preliminary ones and those for corrections included. Energies and band edges depend on the cutoff and k-points, and different programs and functionals share no zero
| Program | Functional | Cutoff (eV) | Cell | Å³/atom | k-points | Energy (eV) | Pressure (GPa) | Largest force (eV/Å) |
| --- | --- | --- | --- | --- | --- | --- | --- | --- |
| VASP | r2scan+rvv10 (spin) | 500 | Zn2F4 | 11.515 | 15 | −43.90478 |  | 0.0088 |
| VASP | r2scan+rvv10 | 600 | Zn2F4 | 11.451 | 12 | −43.88317 | −0.113 | 0.0015 |
| VASP | r2scan+rvv10 | 600 | Zn2F4 | 11.451 | 42 | −43.88317 | −0.103 | 0.0016 |
| VASP | r2scan+rvv10 (spin) | 500 | Cs2Cu2F6 | 16.271 | 6 | −114.24222 |  | 0.2403 |
| VASP | r2scan+rvv10 (spin) | 600 | Cs2Cu2F6 | 15.713 | 6 | −114.24158 | 0.119 | 0.0322 |
| VASP | r2scan+rvv10 (spin) | 600 | Cs2Cu2F6 | 15.713 | 21 | −114.24237 | 0.111 | 0.0344 |
| VASP | r2scan+rvv10 | 500 | Cs2Cu2F6 | 15.713 | 12 | −113.78555 |  | 0.1536 |
| VASP | r2scan+rvv10 (spin) | 500 | Cs2Cu2F6 | 15.713 | 12 | −114.27280 |  | 0.0201 |
| VASP | r2scan+rvv10 (spin) | 500 | Cs2Cu2F6 | 15.713 | 12 | −114.39454 |  | 0.0826 |
| VASP | r2scan+rvv10 (spin) | 500 | Cs4Cu4F12 | 15.713 | 10 | −228.82531 |  | 0.0356 |
| VASP | r2scan+rvv10 (spin) | 500 | Cs2Cu2F6 | 15.713 | 13 | −114.27489 |  | 0.0209 |
| VASP | r2scan+rvv10 (spin) | 500 | Cs4Cu4F12 | 15.713 | 10 | −228.54831 |  | 0.0244 |
| VASP | r2scan+rvv10 (spin) | 600 | Cs4Cu4F12 | 15.713 | 15 | −228.75810 | −0.278 | 0.0448 |
| VASP | r2scan+rvv10 (spin) | 500 | Cs3Zn3F9 | 16.471 | 5 | −172.07350 |  | 0.0624 |
| VASP | r2scan+rvv10 | 600 | Cs3Zn3F9 | 16.168 | 4 | −172.04168 | 0.020 | 0.0035 |
| VASP | r2scan+rvv10 | 600 | Cs3Zn3F9 | 16.168 | 16 | −172.04210 | 0.020 | 0.0046 |
| VASP | r2scan+rvv10 (spin) | 500 | Cu3Pt1 | 12.491 | 10 | −83.32617 |  | 0.0000 |
| VASP | r2scan+rvv10 | 600 | Cu3Pt1 | 12.293 | 14 | −83.39845 | −0.132 | 0.0000 |
| VASP | r2scan+rvv10 (spin) | 500 | Cu3Pt1 | 12.293 | 28 | −83.33548 |  | 0.0000 |
| VASP | r2scan+rvv10 | 500 | Cu3Pt1 | 12.293 | 28 | −83.33549 |  | 0.0000 |
| VASP | r2scan+rvv10 | 600 | Cu3Pt1 | 12.293 | 110 | −83.32452 | 0.769 | 0.0000 |
| VASP | r2scan+rvv10 (spin) | 500 | Cu1Pt1 | 13.589 | 28 | −61.91370 |  | 0.0000 |
| VASP | r2scan+rvv10 (spin) | 600 | Cu1Pt1 | 13.459 | 98 | −61.96180 | 0.083 | 0.0000 |
| VASP | r2scan+rvv10 (spin) | 600 | Cu1Pt1 | 13.455 | 98 | −61.96180 | 0.158 | 0.0000 |
| VASP | r2scan+rvv10 (spin) | 500 | Cu1Pt1 | 13.459 | 144 | −61.96965 |  | 0.0000 |
| VASP | r2scan+rvv10 | 500 | Cu1Pt1 | 13.459 | 144 | −61.96965 |  | 0.0000 |
| VASP | r2scan+rvv10 | 600 | Cu1Pt1 | 13.459 | 396 | −61.96692 | 0.135 | 0.0000 |
| VASP | r2scan+rvv10 (spin) | 500 | Cu8Pt4 | 12.928 | 10 | −290.41257 |  | 0.1066 |
| VASP | r2scan+rvv10 | 600 | Cu8Pt4 | 12.701 | 10 | −290.43501 | 0.115 | 0.0152 |
| VASP | r2scan+rvv10 (spin) | 500 | Cu8Pt4 | 12.701 | 22 | −290.51157 |  | 0.0092 |
| VASP | r2scan+rvv10 | 500 | Cu8Pt4 | 12.701 | 22 | −290.51158 |  | 0.0069 |
| VASP | r2scan+rvv10 | 600 | Cu8Pt4 | 12.701 | 40 | −290.49147 | −0.236 | 0.0225 |
| VASP | r2scan+rvv10 (spin) | 500 | Cs2Cu2F6 | 16.283 | 9 | −114.23135 |  | 0.2555 |
| VASP | r2scan+rvv10 (spin) | 600 | Cs2Cu2F6 | 15.704 | 9 | −114.23947 | 0.034 | 0.0020 |
| VASP | r2scan+rvv10 (spin) | 600 | Cs2Cu2F6 | 15.704 | 24 | −114.23816 | −0.041 | 0.0056 |
| VASP | r2scan+rvv10 | 500 | Cs2Cu2F6 | 15.704 | 12 | −113.77280 |  | 0.1899 |
| VASP | r2scan+rvv10 (spin) | 500 | Cs2Cu2F6 | 15.704 | 12 | −114.27097 |  | 0.0142 |
| VASP | r2scan+rvv10 (spin) | 500 | Cs2Cu2F6 | 15.704 | 12 | −114.26335 |  | 0.0071 |
| VASP | r2scan+rvv10 (spin) | 500 | Cs4Cu4F12 | 15.704 | 9 | −228.78157 |  | 0.0871 |
| VASP | r2scan+rvv10 (spin) | 500 | Cs2Cu2F6 | 15.704 | 15 | −114.27046 |  | 0.0134 |
| VASP | r2scan+rvv10 (spin) | 500 | Cs4Cu4F12 | 15.704 | 9 | −228.80623 |  | 0.0600 |
| VASP | r2scan+rvv10 (spin) | 500 | Cs4Cu4F12 | 15.704 | 14 | −228.53860 |  | 0.0371 |
| VASP | r2scan+rvv10 (spin) | 500 | Cs2Cu2F6 | 15.704 | 16 | −114.27110 |  | 0.0136 |
| VASP | r2scan+rvv10 (spin) | 600 | Cs4Cu4F12 | 15.704 | 15 | −228.73954 | −0.358 | 0.0696 |
| VASP | r2scan+rvv10 (spin) | 500 | Cu7Pt3 | 12.784 | 18 | −228.60324 |  | 0.1124 |
| VASP | r2scan+rvv10 | 600 | Cu7Pt3 | 12.554 | 23 | −228.53131 | 0.100 | 0.0322 |
| VASP | r2scan+rvv10 (spin) | 500 | Cu7Pt3 | 12.554 | 58 | −228.53697 |  | 0.0186 |
| VASP | r2scan+rvv10 | 500 | Cu7Pt3 | 12.554 | 58 | −228.53698 |  | 0.0193 |
| VASP | r2scan+rvv10 | 600 | Cu7Pt3 | 12.554 | 112 | −228.52066 | 0.072 | 0.0209 |
| VASP | r2scan+rvv10 (spin) | 500 | Cs4Cu4F12 | 16.403 | 10 | −228.43277 |  | 0.3231 |
| VASP | r2scan+rvv10 (spin) | 600 | Cs4Cu4F12 | 15.712 | 10 | −228.48145 | −0.014 | 0.0178 |
| VASP | r2scan+rvv10 (spin) | 600 | Cs4Cu4F12 | 15.712 | 36 | −228.48143 | 0.008 | 0.0242 |
| VASP | r2scan+rvv10 | 500 | Cs4Cu4F12 | 15.712 | 19 | −227.57318 |  | 0.1972 |
| VASP | r2scan+rvv10 (spin) | 500 | Cs4Cu4F12 | 15.712 | 19 | −228.55398 |  | 0.0212 |
| VASP | r2scan+rvv10 (spin) | 500 | Cs4Cu4F12 | 15.712 | 19 | −228.79512 |  | 0.1078 |
| VASP | r2scan+rvv10 (spin) | 500 | Cs4Cu4F12 | 15.712 | 19 | −228.81162 |  | 0.0964 |
| VASP | r2scan+rvv10 (spin) | 500 | Cs8Cu8F24 | 15.712 | 12 | −457.65124 |  | 0.0890 |
| VASP | r2scan+rvv10 (spin) | 500 | Cs4Cu4F12 | 15.712 | 20 | −228.55673 |  | 0.0211 |
| VASP | r2scan+rvv10 (spin) | 500 | Cs8Cu8F24 | 15.712 | 12 | −457.61815 |  | 0.1002 |
| VASP | r2scan+rvv10 (spin) | 600 | Cs4Cu4F12 | 15.806 | 7 | −228.75003 | 0.074 | 0.0132 |
| VASP | r2scan+rvv10 (spin) | 600 | Cs8Cu8F24 | 15.755 | 6 | −457.52625 | 0.065 | 0.0138 |
